# Phonons of Sr4MnCl10 in DFT: Sr6Eu3Mn2CoCl24

Calculated with VASP (r²SCAN+rVV10) and phonopy.

## The displacements

| Run | Atom | Displacement (Å) | Energy above the undisplaced cell (meV) | Restoring force over displacement (eV/Å²) | Electronic steps |
| --- | --- | --- | --- | --- | --- |
| 1 | Cl 1 | −0.0134 0.0148 0.0000 | 0.75 | 3.462 | 28 |
| 2 | Cl 1 | −0.0068 −0.0121 −0.0144 | 1.16 | 4.802 | 24 |
| 3 | Cl 1 | −0.0051 −0.0141 0.0132 | 0.72 | 3.744 | 27 |
| 4 | Cl 4 | −0.0134 0.0148 0.0000 | 0.73 | 3.927 | 25 |
| 5 | Cl 4 | −0.0068 −0.0121 −0.0144 | 0.71 | 2.827 | 26 |
| 6 | Cl 4 | −0.0051 −0.0141 0.0132 | 0.86 | 3.780 | 27 |
| 7 | Cl 7 | −0.0134 0.0148 0.0000 | 0.59 | 3.153 | 29 |
| 8 | Cl 7 | −0.0068 −0.0121 −0.0144 | 0.74 | 4.112 | 28 |
| 9 | Cl 7 | −0.0051 −0.0141 0.0132 | 1.10 | 3.765 | 27 |
| 10 | Cl 10 | −0.0134 0.0148 0.0000 | 0.80 | 2.156 | 27 |
| 11 | Cl 10 | −0.0068 −0.0121 −0.0144 | 0.69 | 4.214 | 27 |
| 12 | Cl 10 | −0.0051 −0.0141 0.0132 | 0.82 | 4.032 | 26 |
| 13 | Cl 13 | −0.0134 0.0148 0.0000 | 1.09 | 5.867 | 23 |
| 14 | Cl 13 | −0.0068 −0.0121 −0.0144 | 0.25 | 1.767 | 27 |
| 15 | Cl 13 | −0.0051 −0.0141 0.0132 | 0.11 | 3.111 | 28 |
| 16 | Mn 31 | −0.0134 0.0148 0.0000 | 1.03 | 5.092 | 30 |
| 17 | Mn 31 | −0.0068 −0.0121 −0.0144 | 1.32 | 6.402 | 28 |
| 18 | Mn 31 | −0.0051 −0.0141 0.0132 | 0.92 | 4.715 | 26 |
| 19 | Sr 34 | −0.0134 0.0148 0.0000 | 0.83 | 4.765 | 26 |
| 20 | Sr 34 | −0.0068 −0.0121 −0.0144 | 0.88 | 4.818 | 27 |
| 21 | Sr 34 | −0.0051 −0.0141 0.0132 | 0.75 | 4.403 | 25 |
| 22 | Sr 40 | −0.0134 0.0148 0.0000 | 1.04 | 5.788 | 27 |
| 23 | Sr 40 | −0.0068 −0.0121 −0.0144 | 1.01 | 3.788 | 27 |
| 24 | Sr 40 | −0.0051 −0.0141 0.0132 | 1.37 | 5.756 | 24 |
| 25 | Cl 1 | 0.0134 −0.0148 −0.0000 | 0.65 | 3.461 | 24 |
| 26 | Cl 1 | 0.0068 0.0121 0.0144 | 0.75 | 4.718 | 27 |
| 27 | Cl 1 | 0.0051 0.0141 −0.0132 | 0.81 | 3.830 | 24 |
| 28 | Cl 4 | 0.0134 −0.0148 −0.0000 | 0.79 | 3.695 | 28 |
| 29 | Cl 4 | 0.0068 0.0121 0.0144 | 0.44 | 2.865 | 27 |
| 30 | Cl 4 | 0.0051 0.0141 −0.0132 | 0.64 | 3.729 | 27 |
| 31 | Cl 7 | 0.0134 −0.0148 −0.0000 | 0.67 | 3.129 | 26 |
| 32 | Cl 7 | 0.0068 0.0121 0.0144 | 0.93 | 4.254 | 26 |
| 33 | Cl 7 | 0.0051 0.0141 −0.0132 | 0.42 | 3.821 | 27 |
| 34 | Cl 10 | 0.0134 −0.0148 −0.0000 | 0.07 | 2.158 | 27 |
| 35 | Cl 10 | 0.0068 0.0121 0.0144 | 1.00 | 4.194 | 26 |
| 36 | Cl 10 | 0.0051 0.0141 −0.0132 | 0.83 | 4.153 | 26 |
| 37 | Cl 13 | 0.0134 −0.0148 −0.0000 | 1.29 | 5.949 | 27 |
| 38 | Cl 13 | 0.0068 0.0121 0.0144 | 0.45 | 1.768 | 26 |
| 39 | Cl 13 | 0.0051 0.0141 −0.0132 | 1.16 | 3.104 | 22 |
| 40 | Sr 34 | 0.0134 −0.0148 −0.0000 | 1.07 | 4.721 | 28 |
| 41 | Sr 34 | 0.0068 0.0121 0.0144 | 1.07 | 4.900 | 23 |
| 42 | Sr 34 | 0.0051 0.0141 −0.0132 | 1.00 | 4.380 | 26 |
| 43 | Sr 40 | 0.0134 −0.0148 −0.0000 | 1.27 | 5.826 | 27 |
| 44 | Sr 40 | 0.0068 0.0121 0.0144 | 0.51 | 3.827 | 26 |
| 45 | Sr 40 | 0.0051 0.0141 −0.0132 | 0.92 | 5.691 | 27 |
| 46 | Mn 31 | 0.0134 −0.0148 −0.0000 | 1.02 | 5.087 | 28 |
| 47 | Mn 31 | 0.0068 0.0121 0.0144 | 1.33 | 6.419 | 28 |
| 48 | Mn 31 | 0.0051 0.0141 −0.0132 | 0.92 | 4.732 | 26 |

## The run that the report quotes

```
DAV:  21    -0.574574218250E+03    0.85492E-04   -0.34092E-05  1392   0.601E-02    0.250E-02
DAV:  22    -0.574574187652E+03    0.30598E-04   -0.17265E-05  1496   0.215E-02    0.113E-02
DAV:  23    -0.574574193404E+03   -0.57517E-05   -0.39855E-06   936   0.196E-02    0.697E-03
DAV:  24    -0.574574197798E+03   -0.43940E-05   -0.14485E-06   760   0.123E-02    0.460E-03
DAV:  25    -0.574574204781E+03   -0.69836E-05   -0.16645E-06   792   0.131E-02    0.273E-03
DAV:  26    -0.574574201334E+03    0.34479E-05   -0.80717E-07   712   0.130E-02    0.214E-03
DAV:  27    -0.574574201892E+03   -0.55876E-06   -0.82673E-07   712   0.101E-02
   1 F= -.57457420E+03 E0= -.57457420E+03  d E =-.912756E-12  mag=    15.0001
```

```
  FREE ENERGIE OF THE ION-ELECTRON SYSTEM (eV)
  ---------------------------------------------------
  free  energy   TOTEN  =      -574.57420189 eV

  energy  without entropy=     -574.57420189  energy(sigma->0) =     -574.57420189
 POSITION                                       TOTAL-FORCE (eV/Angst)
 -----------------------------------------------------------------------------------
     -5.30729     -9.67962      3.95419         0.012239     -0.000766      0.005735
     -5.33046     -2.25966      3.95307         0.004841      0.004198      0.007631
     -9.03295     -1.36315     -3.84951         0.007086      0.002444      0.009171
     -5.56856     -9.65627      0.43114         0.008408     -0.000422      0.003446
     -5.59173     -2.23631      0.43003         0.004036      0.005223      0.002226
     -5.61490      5.18365      0.42891         0.005669      0.003973      0.001623
     -2.10181     -1.26529     -0.46506         0.002682      0.005458     -0.016376
     -8.79786     -8.68402     -0.45743         0.000314      0.005725     -0.016752
     -8.82103     -1.26405     -0.45855         0.006508      0.000075     -0.023482
     -4.39466     -6.31340     -5.36781         0.013191     -0.011689     -0.003801
     -7.41140     -7.20868      2.44128         0.006915     -0.010824     -0.003023
     -7.43456      0.21129      2.44016         0.024780     -0.009852     -0.001832
     -4.28254     -3.93907     -2.56783        -0.022969     -0.013169      0.013548
     -7.29927     -4.83434      5.24126        -0.027294     -0.010656      0.013795
    -11.00176     -3.93783     -2.56132        -0.020996     -0.014650      0.014116
     -9.02061     -1.10409      5.38195        -0.010878      0.009306      0.000134
     -5.98071     -7.62877     -2.42602        -0.013120      0.011371      0.001101
     -6.00388     -0.20881     -2.42714        -0.014473      0.011097      0.004914
     -7.84671      2.23878     -0.41701        -0.004655     -0.004849     -0.002095
     -7.80038    -12.60114     -0.41477        -0.005260     -0.005538     -0.000194
     -7.82355     -5.18118     -0.41589        -0.008962     -0.000505     -0.002682
     -9.13274     -3.47842      2.58197         0.039090     -0.034261     -0.010523
     -2.41352     -3.47966      2.57546         0.024393      0.015349     -0.015087
     -6.11600     -2.58315     -5.22712         0.022208      0.013485     -0.014140
     -8.10798      2.26213     -3.94005        -0.005364     -0.000672     -0.008983
     -4.38233     -6.05434      3.86365        -0.000311     -0.019114     -0.019167
     -8.08482     -5.15783     -3.93893        -0.007781     -0.002694     -0.008573
    -11.31347     -6.15220      0.47920        -0.001630     -0.005634      0.016016
     -4.59425     -6.15343      0.47269         0.003811     -0.023080      0.025187
     -4.61741      1.26653      0.47157        -0.003208     -0.006056      0.017018
     -0.00000      0.00000      0.00000        -0.001945      0.001472      0.002730
     -6.69606     -7.41872      0.00763         0.011221      0.002764      0.006294
     -6.71922      0.00124      0.00651         0.005342      0.003106     -0.003736
     -6.42801    -11.84021      2.33493        -0.015438     -0.001063      0.003310
     -6.45117     -4.42025      2.33381         0.004960     -0.015614      0.003458
     -6.47434      2.99972      2.33270        -0.013121      0.000441      0.004259
     -6.98727      4.42272     -2.32079         0.008748     -0.000458      0.004720
     -6.94094    -10.41720     -2.31856         0.009894     -0.001924     -0.006431
     -6.96410     -2.99724     -2.31968         0.014253      0.000160     -0.005567
    -10.14660     -0.87998      2.20677        -0.062646      0.107434      0.005032
     -3.44083     -0.86641      2.20027         0.009621      0.012366      0.004045
     -7.14332      0.03010     -5.60231         0.010628      0.013358      0.002185
     -3.25523     -6.55231     -2.19264        -0.013854     -0.010868      0.001581
     -6.27196     -7.44759      5.61645        -0.001862     -0.011088     -0.009950
     -9.97445     -6.55108     -2.18613        -0.005071     -0.013358     -0.000880
 -----------------------------------------------------------------------------------
    total drift:                                0.000689      0.000871      0.000217
```

## Frequencies at the wave vectors that the supercell holds, in THz

(0.333, 0.333, 0.333): 0.99 1.52 1.72 1.81 1.90 2.02 2.08 2.27 2.45 2.70 2.88 2.98 3.04 3.15 3.26 3.43 3.64 3.89 3.96 4.09 4.13 4.33 4.46 4.56 4.63 4.73 4.79 4.92 5.06 5.16 5.35 5.43 5.59 5.69 5.73 6.07 6.20 6.43 6.44 6.57 6.89 7.15 7.17 7.23 7.46
